# More states and competing phases in DFT: CaNi5Sn3

DFT here is VASP in r²SCAN+rVV10.

S2, as DFT relaxed it:
Pmma; a 8.333, b 8.066, c 4.447, α 90.0, β 90.0, γ 90.0
Ca 2f 0.250 0.500 0.007
Ni 4g 0.000 0.168 0.000
Ni 4k 0.250 0.159 0.343
Ni 2c 0.000 0.000 0.500
Sn 2e 0.250 0.000 0.852
Sn 4h 0.000 0.679 0.500
Ca has 16 neighbours at 3.13–4.17 Å; Ni has 10 to 12 neighbours at 2.53–3.39 Å; Sn has 10 neighbours at 2.53–3.39 Å.

The relaxation of S2 on the coarser k-mesh, printed by the script:
step   energy/eV  volume/Å³  force/(eV/Å)  pressure/GPa  cycles
   1  -298.17142    301.566        0.2638        -1.615      22
   2  -298.21414    298.724        0.0278         0.149      19
   3  -298.21459    299.001        0.0122         0.098      16
   4  -298.21507    299.244        0.0054        -0.214      24
   5  -298.21508     298.96        0.0112         0.099      21
   6  -298.21473     298.86        0.0381        -0.375      24
   7  -298.21526    298.948        0.0165        -0.318      24
   8  -298.21482    298.834        0.0179        -0.492      21
   9  -297.94659    292.041         0.516         2.407      25
  10  -298.21446    298.651        0.0257        -0.001      20
  11  -298.21474    298.704        0.0204         0.066      24
  12  -298.21354    299.161        0.0515        -0.041      17
  13  -298.21492    298.867        0.0107         0.476      35
  14  -298.16416    301.485        0.2899        -0.359      25
  15  -298.21459    299.152        0.0501         1.912      30
  16  -297.84834    306.877        0.9023        -1.106      20
  17  -298.20019    300.586        0.1327        -0.401      23
  18  -298.21527    298.948        0.0102        -0.031      16
  19  -298.21534    298.886        0.0063         -0.34      17
  20  -298.19401    297.038        0.1564         0.681      17
  21  -298.21509    298.723        0.0215         -0.01      17
  22   -298.2151    298.759        0.0025         0.133      20
  23  -298.21514    298.847         0.005         0.154      20
  24   -298.2142    299.473         0.034         -0.39      19
  25  -298.21556    298.951        0.0317        -2.741      16
  26  -298.21506    298.854        0.0041         0.094      20
  27  -298.21492    298.861        0.0044         0.059      25

VASP's OSZICAR for S2, on the final 8×4×4 k-mesh:
       N       E                     dE             d eps       ncg     rms          rms(c)
DAV:   1    -0.299253287497E+03   -0.29925E+03   -0.60014E+00 28200   0.672E+01    0.126E+01
DAV:   2    -0.309757942879E+03   -0.10505E+02   -0.36086E+01 22770   0.285E+02    0.284E+01
DAV:   3    -0.298906468910E+03    0.10851E+02   -0.15227E+01 22040   0.153E+02    0.937E+00
DAV:   4    -0.298572398912E+03    0.33407E+00   -0.27864E+00 27470   0.437E+01    0.619E+00
DAV:   5    -0.298455015261E+03    0.11738E+00   -0.50558E-01 26580   0.201E+01    0.503E+00
DAV:   6    -0.298253668988E+03    0.20135E+00   -0.28149E-01 29570   0.216E+01    0.138E+00
DAV:   7    -0.298271826926E+03   -0.18158E-01   -0.25786E-01 28510   0.116E+01    0.128E+00
DAV:   8    -0.298275694561E+03   -0.38676E-02   -0.93891E-02 23920   0.145E+01    0.975E-01
DAV:   9    -0.298268975605E+03    0.67190E-02   -0.25221E-02 24090   0.896E+00    0.452E-01
DAV:  10    -0.298268657976E+03    0.31763E-03   -0.11193E-02 28280   0.285E+00    0.129E-01
DAV:  11    -0.298268995027E+03   -0.33705E-03   -0.33331E-03 26780   0.965E-01    0.151E-01
DAV:  12    -0.298269100640E+03   -0.10561E-03   -0.77629E-04 25570   0.323E-01    0.164E-01
DAV:  13    -0.298269084423E+03    0.16217E-04   -0.10525E-04 21770   0.185E-01    0.152E-01
DAV:  14    -0.298269092144E+03   -0.77214E-05   -0.49855E-04 18690   0.565E-01    0.108E-01
DAV:  15    -0.298270010297E+03   -0.91815E-03   -0.26292E-03 22010   0.108E+00    0.183E-01
DAV:  16    -0.298269930285E+03    0.80012E-04   -0.33261E-04 24425   0.297E-01    0.181E-01
DAV:  17    -0.298269829702E+03    0.10058E-03   -0.45087E-05 18870   0.141E-01    0.172E-01
DAV:  18    -0.298269285912E+03    0.54379E-03   -0.59373E-04 17785   0.582E-01    0.124E-01
DAV:  19    -0.298270085711E+03   -0.79980E-03   -0.86076E-03 21940   0.212E+00    0.300E-01
DAV:  20    -0.298270923760E+03   -0.83805E-03   -0.16741E-03 27675   0.746E-01    0.392E-01
DAV:  21    -0.298270366620E+03    0.55714E-03   -0.35602E-04 19650   0.454E-01    0.347E-01
DAV:  22    -0.298270248845E+03    0.11777E-03   -0.60055E-05 19175   0.177E-01    0.334E-01
DAV:  23    -0.298270242477E+03    0.63680E-05   -0.45808E-06  9720   0.894E-02    0.347E-01
DAV:  24    -0.298270378143E+03   -0.13567E-03   -0.28897E-05 16840   0.104E-01    0.367E-01
DAV:  25    -0.298270164751E+03    0.21339E-03   -0.37504E-05 14600   0.208E-01    0.337E-01
DAV:  26    -0.298269629489E+03    0.53526E-03   -0.32562E-04 17130   0.500E-01    0.259E-01
DAV:  27    -0.298269367986E+03    0.26150E-03   -0.26157E-04 24740   0.381E-01    0.192E-01
DAV:  28    -0.298269318723E+03    0.49263E-04   -0.25154E-05 16080   0.115E-01    0.181E-01
DAV:  29    -0.298269313641E+03    0.50816E-05   -0.34297E-06  9620   0.434E-02
   1 F= -.29826931E+03 E0= -.29824665E+03  d E =-.453271E-01

S3, as DFT relaxed it:
Cmme; a 8.330, b 16.196, c 4.425, α 90.0, β 90.0, γ 90.0
Ca 4c 0.000 0.000 0.000
Ni 4f 0.750 0.750 0.500
Ni 8j 0.750 0.834 0.000
Ni 8m 0.500 0.670 0.348
Sn 8k 0.750 0.589 0.500
Sn 4g 0.500 0.750 0.857
Ca has 18 neighbours at 3.15–4.43 Å; Ni has 10 to 12 neighbours at 2.53–3.40 Å; Sn has 10 neighbours at 2.53–3.37 Å.

The relaxation of S3 on the coarser k-mesh, printed by the script:
step   energy/eV  volume/Å³  force/(eV/Å)  pressure/GPa  cycles
   1  -298.13708    301.566        0.2084        -1.594      68
   2  -298.17675    298.508        0.0162         0.029      18

VASP's OSZICAR for S3, on the final 8×5×4 k-mesh:
       N       E                     dE             d eps       ncg     rms          rms(c)
DAV:   1     0.118188653231E+05    0.11819E+05   -0.67133E+04 25086   0.110E+04
DAV:   2     0.569580355716E+04   -0.61231E+04   -0.55257E+04 25614   0.336E+03
DAV:   3     0.168482317581E+04   -0.40110E+04   -0.38389E+04 28326   0.164E+03
DAV:   4     0.173413358190E+03   -0.15114E+04   -0.14451E+04 32974   0.135E+03
DAV:   5    -0.240459004447E+03   -0.41387E+03   -0.38074E+03 34222   0.990E+02
DAV:   6    -0.353284311997E+03   -0.11283E+03   -0.10421E+03 33604   0.566E+02    0.103E+02
DAV:   7    -0.286191829745E+03    0.67092E+02   -0.43112E+02 36520   0.339E+02    0.497E+01
DAV:   8    -0.294530082078E+03   -0.83383E+01   -0.15141E+02 36048   0.245E+02    0.277E+01
DAV:   9    -0.297764457869E+03   -0.32344E+01   -0.39609E+01 34664   0.121E+02    0.195E+01
DAV:  10    -0.298561191178E+03   -0.79673E+00   -0.11610E+01 35304   0.523E+01    0.161E+01
DAV:  11    -0.298098909294E+03    0.46228E+00   -0.57706E+00 36520   0.530E+01    0.101E+01
DAV:  12    -0.298364215060E+03   -0.26531E+00   -0.34696E+00 35968   0.346E+01    0.740E+00
DAV:  13    -0.298420183211E+03   -0.55968E-01   -0.79522E-01 36432   0.140E+01    0.526E+00
DAV:  14    -0.298238176189E+03    0.18201E+00   -0.89775E-01 34288   0.318E+01    0.206E+00
DAV:  15    -0.298270848076E+03   -0.32672E-01   -0.30609E-01 35200   0.858E+00    0.171E+00
DAV:  16    -0.298267848783E+03    0.29993E-02   -0.28117E-02 35200   0.288E+00    0.165E+00
DAV:  17    -0.298227140490E+03    0.40708E-01   -0.17518E-01 34376   0.714E+00    0.134E+00
DAV:  18    -0.298215512852E+03    0.11628E-01   -0.90717E-02 34360   0.748E+00    0.723E-01
DAV:  19    -0.298217930861E+03   -0.24180E-02   -0.13604E-02 34752   0.225E+00    0.568E-01
DAV:  20    -0.298217906061E+03    0.24801E-04   -0.37995E-03 35000   0.162E+00    0.333E-01
DAV:  21    -0.298216636532E+03    0.12695E-02   -0.32177E-03 33528   0.177E+00    0.194E-01
DAV:  22    -0.298216658993E+03   -0.22461E-04   -0.22628E-03 31920   0.999E-01    0.128E-01
DAV:  23    -0.298216524030E+03    0.13496E-03   -0.69774E-04 31104   0.638E-01    0.105E-01
DAV:  24    -0.298216320122E+03    0.20391E-03   -0.45669E-04 30280   0.463E-01    0.516E-02
DAV:  25    -0.298216086338E+03    0.23378E-03   -0.22591E-04 33184   0.325E-01    0.495E-02
DAV:  26    -0.298216070479E+03    0.15859E-04   -0.26007E-05 17786   0.113E-01    0.440E-02
DAV:  27    -0.298216075097E+03   -0.46181E-05   -0.77539E-05 24544   0.234E-01    0.212E-02
DAV:  28    -0.298216101591E+03   -0.26493E-04   -0.23874E-05 16034   0.893E-02    0.141E-02
DAV:  29    -0.298216101305E+03    0.28587E-06   -0.41323E-06 12456   0.516E-02
   1 F= -.29821610E+03 E0= -.29819112E+03  d E =-.499629E-01

S4, as DFT relaxed it:
Pm; a 8.980, b 4.186, c 23.837, α 90.0, β 100.6, γ 90.0
Ca 1a 0.458 0.000 0.892
Ca 1a 0.567 0.000 0.114
Ca 1a 0.786 0.000 0.557
Ca 1a 0.901 0.000 0.783
Ca 1a 0.121 0.000 0.224
Ca 1a 0.223 0.000 0.447
Ni 1b 0.616 0.500 0.223
Ni 1b 0.293 0.500 0.057
Ni 1b 0.790 0.500 0.061
Ni 1b 0.404 0.500 0.784
Ni 1b 0.735 0.500 0.947
Ni 1b 0.241 0.500 0.948
Ni 1a 0.341 0.000 0.003
Ni 1a 0.797 0.000 0.895
Ni 1a 0.238 0.000 0.779
Ni 1b 0.013 0.500 0.003
Ni 1b 0.955 0.500 0.892
Ni 1b 0.634 0.500 0.729
Ni 1b 0.128 0.500 0.730
Ni 1b 0.724 0.500 0.448
Ni 1b 0.060 0.500 0.611
Ni 1a 0.376 0.000 0.618
Ni 1a 0.673 0.000 0.667
Ni 1a 0.126 0.000 0.559
Ni 1a 0.561 0.000 0.442
Ni 1b 0.335 0.500 0.674
Ni 1b 0.278 0.500 0.560
Ni 1b 0.955 0.500 0.391
Ni 1b 0.449 0.500 0.388
Ni 1b 0.063 0.500 0.115
Ni 1b 0.394 0.500 0.277
Ni 1b 0.901 0.500 0.281
Ni 1a 0.000 0.000 0.335
Ni 1a 0.457 0.000 0.225
Ni 1a 0.902 0.000 0.112
Ni 1b 0.675 0.500 0.335
Sn 1a 0.480 0.000 0.735
Sn 1a 0.805 0.000 0.004
Sn 1a 0.083 0.000 0.934
Sn 1b 0.513 0.500 0.003
Sn 1b 0.183 0.500 0.837
Sn 1b 0.680 0.500 0.839
Sn 1a 0.811 0.000 0.404
Sn 1a 0.142 0.000 0.669
Sn 1b 0.857 0.500 0.675
Sn 1b 0.545 0.500 0.615
Sn 1b 0.490 0.500 0.494
Sn 1b 0.006 0.500 0.503
Sn 1a 0.150 0.000 0.072
Sn 1a 0.466 0.000 0.333
Sn 1a 0.744 0.000 0.265
Sn 1b 0.172 0.500 0.335
Sn 1b 0.844 0.500 0.169
Sn 1b 0.344 0.500 0.168
Ca has 16 to 20 neighbours at 2.97–4.19 Å; Ni has 10 to 12 neighbours at 2.42–3.39 Å; Sn has 8 to 11 neighbours at 2.49–3.49 Å.

The relaxation of S4 on the coarser k-mesh, printed by the script:
step   energy/eV  volume/Å³  force/(eV/Å)  pressure/GPa  cycles
   1  -893.96624    892.519        0.1981        -1.731      33
   2  -894.07728    880.793        0.0366        -0.024      23

VASP's OSZICAR for S4, on the final 8×4×2 k-mesh:
       N       E                     dE             d eps       ncg     rms          rms(c)
DAV:   1     0.395745925618E+05    0.39575E+05   -0.15777E+05 67788   0.112E+04
DAV:   2     0.202400966692E+05   -0.19334E+05   -0.17211E+05 77076   0.336E+03
DAV:   3     0.688434861932E+04   -0.13356E+05   -0.12708E+05 82752   0.164E+03
DAV:   4     0.140394460912E+04   -0.54804E+04   -0.52570E+04100704   0.153E+03
DAV:   5    -0.429524605469E+03   -0.18335E+04   -0.17174E+04110040   0.115E+03
DAV:   6    -0.951227339643E+03   -0.52170E+03   -0.46997E+03110856   0.702E+02    0.202E+02
DAV:   7    -0.815658805568E+03    0.13557E+03   -0.24917E+03116916   0.607E+02    0.755E+01
DAV:   8    -0.861358110149E+03   -0.45699E+02   -0.84062E+02 98700   0.490E+02    0.537E+01
DAV:   9    -0.901517703477E+03   -0.40160E+02   -0.37854E+02116784   0.318E+02    0.555E+01
DAV:  10    -0.897509052713E+03    0.40087E+01   -0.15604E+02113040   0.214E+02    0.388E+01
DAV:  11    -0.892839909083E+03    0.46691E+01   -0.45076E+01114732   0.124E+02    0.257E+01
DAV:  12    -0.892982116922E+03   -0.14221E+00   -0.21216E+01107868   0.995E+01    0.214E+01
DAV:  13    -0.894465457463E+03   -0.14833E+01   -0.14103E+01108348   0.744E+01    0.245E+01
DAV:  14    -0.893488033415E+03    0.97742E+00   -0.70042E+00104256   0.497E+01    0.149E+01
DAV:  15    -0.894765713183E+03   -0.12777E+01   -0.67266E+00 96744   0.591E+01    0.118E+01
DAV:  16    -0.894171368228E+03    0.59434E+00   -0.31188E+00112428   0.405E+01    0.724E+00
DAV:  17    -0.894001267307E+03    0.17010E+00   -0.11705E+00106440   0.263E+01    0.398E+00
DAV:  18    -0.894075722687E+03   -0.74455E-01   -0.72427E-01109992   0.134E+01    0.434E+00
DAV:  19    -0.894033292205E+03    0.42430E-01   -0.29046E-01103452   0.107E+01    0.216E+00
DAV:  20    -0.894041134019E+03   -0.78418E-02   -0.11928E-01112524   0.620E+00    0.162E+00
DAV:  21    -0.894052596803E+03   -0.11463E-01   -0.67486E-02108048   0.462E+00    0.184E+00
DAV:  22    -0.894046238483E+03    0.63583E-02   -0.35711E-02 88488   0.370E+00    0.155E+00
DAV:  23    -0.894036469876E+03    0.97686E-02   -0.17647E-02111168   0.257E+00    0.107E+00
DAV:  24    -0.894032039346E+03    0.44305E-02   -0.86928E-03112332   0.180E+00    0.646E-01
DAV:  25    -0.894030061900E+03    0.19774E-02   -0.45718E-03109212   0.112E+00    0.304E-01
DAV:  26    -0.894029817341E+03    0.24456E-03   -0.27665E-03 97464   0.724E-01    0.225E-01
DAV:  27    -0.894029503876E+03    0.31346E-03   -0.12811E-03 98256   0.524E-01    0.114E-01
DAV:  28    -0.894029299978E+03    0.20390E-03   -0.58077E-04 84900   0.433E-01    0.805E-02
DAV:  29    -0.894029274318E+03    0.25660E-04   -0.31651E-04 83244   0.281E-01    0.606E-02
DAV:  30    -0.894029237650E+03    0.36668E-04   -0.79942E-05 64260   0.165E-01    0.507E-02
DAV:  31    -0.894029217036E+03    0.20614E-04   -0.30971E-05 48924   0.110E-01    0.425E-02
DAV:  32    -0.894029220606E+03   -0.35700E-05   -0.12313E-05 38316   0.826E-02
   1 F= -.89402922E+03 E0= -.89395796E+03  d E =-.142517E+00  mag=     0.0843

S5, as DFT relaxed it:
Amm2; a 4.204, b 46.420, c 8.987, α 90.0, β 90.0, γ 90.0
Ca 4e 0.500 0.055 0.844
Ca 4e 0.500 0.111 0.350
Ca 4e 0.500 0.222 0.344
Ni 4d 0.000 0.138 0.589
Ni 4d 0.000 0.138 0.095
Ni 4d 0.000 0.056 0.353
Ni 4d 0.000 0.029 0.617
Ni 4d 0.000 0.027 0.094
Ni 4d 0.000 0.110 0.847
Ni 4e 0.500 0.112 0.010
Ni 2b 0.500 0.000 0.031
Ni 4d 0.000 0.166 0.844
Ni 2b 0.500 0.000 0.650
Ni 4e 0.500 0.451 0.013
Ni 4e 0.500 0.334 0.018
Ni 4d 0.000 0.306 0.091
Ni 4d 0.000 0.305 0.595
Ni 4d 0.000 0.223 0.848
Ni 4e 0.500 0.279 0.508
Sn 4e 0.500 0.042 0.223
Sn 2a 0.000 0.000 0.382
Sn 4e 0.500 0.132 0.741
Sn 4d 0.000 0.084 0.096
Sn 4d 0.000 0.082 0.596
Sn 2a 0.000 0.000 0.851
Sn 4e 0.500 0.333 0.553
Sn 4d 0.000 0.333 0.845
Sn 4e 0.500 0.201 0.741
Sn 4d 0.000 0.250 0.594
Ca has 18 or 20 neighbours at 2.97–4.20 Å; Ni has 10 to 12 neighbours at 2.48–3.36 Å; Sn has 6 to 12 neighbours at 2.49–3.46 Å.

The relaxation of S5 on the coarser k-mesh, printed by the script:
step   energy/eV  volume/Å³  force/(eV/Å)  pressure/GPa  cycles
   1  -893.71303    888.274        0.1992        -1.729      35
   2  -893.81271    876.241        0.0407         0.127      22
   3  -893.81504    877.056        0.0112        -0.305      26
   4  -893.81288    877.056        0.0124         0.005      33
   5  -893.81237    877.034        0.0091        -0.008      23

VASP's OSZICAR for S5, on the final 8×4×2 k-mesh:
       N       E                     dE             d eps       ncg     rms          rms(c)
DAV:   1     0.385259292277E+05    0.38526E+05   -0.16658E+05 60630   0.111E+04
DAV:   2     0.197191910753E+05   -0.18807E+05   -0.16721E+05 65880   0.345E+03
DAV:   3     0.662171911298E+04   -0.13097E+05   -0.12451E+05 69855   0.166E+03
DAV:   4     0.124790672085E+04   -0.53738E+04   -0.51499E+04 85125   0.149E+03
DAV:   5    -0.484760030524E+03   -0.17327E+04   -0.16159E+04 92295   0.112E+03
DAV:   6    -0.977381203094E+03   -0.49262E+03   -0.44584E+03 93180   0.680E+02    0.199E+02
DAV:   7    -0.834863818311E+03    0.14252E+03   -0.24743E+03 98790   0.590E+02    0.732E+01
DAV:   8    -0.866375292805E+03   -0.31511E+02   -0.72359E+02 80175   0.460E+02    0.473E+01
DAV:   9    -0.896940919955E+03   -0.30566E+02   -0.31837E+02 98460   0.260E+02    0.479E+01
DAV:  10    -0.894709613616E+03    0.22313E+01   -0.10627E+02 90270   0.175E+02    0.314E+01
DAV:  11    -0.892636539416E+03    0.20731E+01   -0.36060E+01 92580   0.111E+02    0.222E+01
DAV:  12    -0.893444156627E+03   -0.80762E+00   -0.18751E+01 94635   0.911E+01    0.211E+01
DAV:  13    -0.893142687025E+03    0.30147E+00   -0.78097E+00 90645   0.498E+01    0.142E+01
DAV:  14    -0.894259220579E+03   -0.11165E+01   -0.44345E+00 83595   0.540E+01    0.147E+01
DAV:  15    -0.893894346114E+03    0.36487E+00   -0.46310E+00 84930   0.397E+01    0.713E+00
DAV:  16    -0.893771080664E+03    0.12327E+00   -0.13847E+00 92130   0.231E+01    0.345E+00
DAV:  17    -0.893814124413E+03   -0.43044E-01   -0.57367E-01 95490   0.120E+01    0.271E+00
DAV:  18    -0.893814682660E+03   -0.55825E-03   -0.16043E-01 88005   0.643E+00    0.177E+00
DAV:  19    -0.893814803993E+03   -0.12133E-03   -0.69723E-02 90090   0.531E+00    0.121E+00
DAV:  20    -0.893812744199E+03    0.20598E-02   -0.52353E-02 89325   0.421E+00    0.129E+00
DAV:  21    -0.893807678914E+03    0.50653E-02   -0.27493E-02 89130   0.317E+00    0.803E-01
DAV:  22    -0.893806548732E+03    0.11302E-02   -0.10100E-02 90885   0.178E+00    0.530E-01
DAV:  23    -0.893806381050E+03    0.16768E-03   -0.37606E-03 93540   0.773E-01    0.395E-01
DAV:  24    -0.893806277950E+03    0.10310E-03   -0.13702E-03 83820   0.618E-01    0.324E-01
DAV:  25    -0.893806176877E+03    0.10107E-03   -0.20973E-03 90795   0.963E-01    0.287E-01
DAV:  26    -0.893806035822E+03    0.14105E-03   -0.12057E-03 86805   0.548E-01    0.254E-01
DAV:  27    -0.893806036664E+03   -0.84168E-06   -0.40616E-04 74625   0.273E-01    0.233E-01
DAV:  28    -0.893806128088E+03   -0.91424E-04   -0.22353E-04 62775   0.178E-01    0.239E-01
DAV:  29    -0.893806166669E+03   -0.38582E-04   -0.66380E-05 50145   0.110E-01    0.233E-01
DAV:  30    -0.893806430395E+03   -0.26373E-03   -0.22832E-03 81000   0.740E-01    0.108E-01
DAV:  31    -0.893806538469E+03   -0.10807E-03   -0.94346E-04 84270   0.378E-01    0.665E-02
DAV:  32    -0.893806608585E+03   -0.70116E-04   -0.32068E-04 69045   0.219E-01    0.576E-02
DAV:  33    -0.893806665313E+03   -0.56728E-04   -0.19345E-04 64260   0.132E-01    0.574E-02
DAV:  34    -0.893806744949E+03   -0.79636E-04   -0.27944E-04 63990   0.211E-01    0.488E-02
DAV:  35    -0.893806809820E+03   -0.64871E-04   -0.10297E-03 75240   0.408E-01    0.352E-02
DAV:  36    -0.893806861128E+03   -0.51307E-04   -0.60058E-04 74190   0.294E-01    0.225E-02
DAV:  37    -0.893806890882E+03   -0.29755E-04   -0.26973E-04 69120   0.162E-01    0.210E-02
DAV:  38    -0.893806906798E+03   -0.15915E-04   -0.15259E-04 60255   0.141E-01
   1 F= -.89380691E+03 E0= -.89373288E+03  d E =-.148047E+00  mag=     0.0042

S7, as DFT relaxed it:
P2; a 9.120, b 4.405, c 11.649, α 90.0, β 106.7, γ 90.0
Ca 2e 0.663 0.510 0.168
Ca 1b 0.000 0.515 0.500
Ni 2e 0.056 0.514 0.223
Ni 2e 0.439 0.874 0.278
Ni 2e 0.223 0.873 0.386
Ni 2e 0.278 0.514 0.112
Ni 2e 0.167 0.016 0.167
Ni 2e 0.389 0.524 0.556
Ni 1d 0.500 0.002 0.500
Ni 2e 0.107 0.165 0.946
Sn 2e 0.334 0.379 0.335
Sn 2e 0.379 0.013 0.057
Sn 2e 0.950 0.013 0.272
Sn 2e 0.714 0.019 0.393
Sn 1a 0.000 0.656 0.000
Ca has 18 neighbours at 3.15–4.40 Å; Ni has 10 to 12 neighbours at 2.50–3.46 Å; Sn has 10 neighbours at 2.52–3.38 Å.

The relaxation of S7 on the coarser k-mesh, printed by the script:
step   energy/eV  volume/Å³  force/(eV/Å)  pressure/GPa  cycles
   1  -447.01714    452.445        0.2052         -1.53      30
   2  -447.07466    448.127        0.0261        -0.079      23

VASP's OSZICAR for S7, on the final 8×4×3 k-mesh:
       N       E                     dE             d eps       ncg     rms          rms(c)
DAV:   1    -0.456479416624E+03   -0.45648E+03   -0.36149E+01 29888   0.181E+02    0.247E+01
DAV:   2    -0.483346133902E+03   -0.26867E+02   -0.10850E+02 25680   0.429E+02    0.770E+01
DAV:   3    -0.459289959551E+03    0.24056E+02   -0.98412E+01 26912   0.241E+02    0.426E+01
DAV:   4    -0.450591384729E+03    0.86986E+01   -0.32826E+01 29768   0.126E+02    0.211E+01
DAV:   5    -0.448212570323E+03    0.23788E+01   -0.97202E+00 29012   0.817E+01    0.113E+01
DAV:   6    -0.448267221536E+03   -0.54651E-01   -0.50374E+00 27692   0.693E+01    0.139E+01
DAV:   7    -0.447354656896E+03    0.91256E+00   -0.47427E+00 31576   0.474E+01    0.644E+00
DAV:   8    -0.447175812930E+03    0.17884E+00   -0.12679E+00 31096   0.303E+01    0.305E+00
DAV:   9    -0.447174217666E+03    0.15953E-02   -0.53092E-01 30616   0.195E+01    0.274E+00
DAV:  10    -0.447151058395E+03    0.23159E-01   -0.24638E-01 27016   0.176E+01    0.144E+00
DAV:  11    -0.447161612257E+03   -0.10554E-01   -0.17518E-01 31064   0.127E+01    0.170E+00
DAV:  12    -0.447145455567E+03    0.16157E-01   -0.96194E-02 31352   0.961E+00    0.542E-01
DAV:  13    -0.447148738441E+03   -0.32829E-02   -0.47112E-02 31936   0.489E+00    0.461E-01
DAV:  14    -0.447149524381E+03   -0.78594E-03   -0.15505E-02 27920   0.392E+00    0.420E-01
DAV:  15    -0.447148639240E+03    0.88514E-03   -0.59313E-03 29152   0.285E+00    0.120E-01
DAV:  16    -0.447148865462E+03   -0.22622E-03   -0.36794E-03 30880   0.147E+00    0.135E-01
DAV:  17    -0.447148877411E+03   -0.11949E-04   -0.13491E-03 28912   0.789E-01    0.555E-02
DAV:  18    -0.447148874059E+03    0.33513E-05   -0.61821E-04 29064   0.356E-01    0.183E-02
DAV:  19    -0.447148840531E+03    0.33528E-04   -0.16604E-04 22952   0.256E-01    0.128E-02
DAV:  20    -0.447148836504E+03    0.40273E-05   -0.18474E-05 13024   0.105E-01
   1 F= -.44714884E+03 E0= -.44710959E+03  d E =-.784864E-01

S11, as DFT relaxed it:
Pmma; a 16.129, b 4.204, c 4.407, α 90.0, β 90.0, γ 90.0
Ca 2b 0.500 0.500 0.000
Ni 4j 0.331 0.500 0.364
Ni 4i 0.333 0.000 0.009
Ni 2e 0.250 0.000 0.492
Sn 4i 0.411 0.000 0.506
Sn 2f 0.250 0.500 0.867
Ca has 18 neighbours at 3.16–4.41 Å; Ni has 10 to 12 neighbours at 2.51–3.42 Å; Sn has 10 neighbours at 2.53–3.39 Å.

The relaxation of S11 on the coarser k-mesh, printed by the script:
step   energy/eV  volume/Å³  force/(eV/Å)  pressure/GPa  cycles
   1   -297.9713    301.871         0.232        -1.631      20
   2  -298.01121    298.828        0.0303        -0.013      18
   3  -298.01152    298.716        0.0084         0.137      16
   4  -298.01063    299.038        0.0321        -0.638      21
   5  -298.00884    299.324        0.0286         -1.31      17
   6  -298.01134    298.784        0.0151         0.109      28
   7   -298.0116    298.823        0.0094         0.112      20
   8  -298.01121     298.93        0.0405         0.252      22
   9  -298.01154    298.889        0.0254        -1.117      19
  10  -298.01163    298.846        0.0048        -0.056      25

VASP's OSZICAR for S11, on the final 8×8×2 k-mesh:
       N       E                     dE             d eps       ncg     rms          rms(c)
DAV:   1    -0.312489773703E+03   -0.31249E+03   -0.20072E+01 25512   0.227E+02    0.559E+01
DAV:   2    -0.435935524506E+03   -0.12345E+03   -0.74591E+02 24008   0.771E+02    0.754E+01
DAV:   3    -0.339767310686E+03    0.96168E+02   -0.29644E+02 24596   0.397E+02    0.397E+01
DAV:   4    -0.322066015088E+03    0.17701E+02   -0.38896E+01 27504   0.177E+02    0.327E+01
DAV:   5    -0.314470589414E+03    0.75954E+01   -0.90254E+00 29520   0.927E+01    0.290E+01
DAV:   6    -0.302514037134E+03    0.11957E+02   -0.11591E+01 31720   0.959E+01    0.181E+01
DAV:   7    -0.298844666783E+03    0.36694E+01   -0.68258E+00 32600   0.668E+01    0.977E+00
DAV:   8    -0.299026499881E+03   -0.18183E+00   -0.18517E+00 27832   0.240E+01    0.975E+00
DAV:   9    -0.298204006981E+03    0.82249E+00   -0.12601E+00 32736   0.328E+01    0.481E+00
DAV:  10    -0.298044242005E+03    0.15976E+00   -0.48210E-01 33016   0.162E+01    0.200E+00
DAV:  11    -0.298070401928E+03   -0.26160E-01   -0.18173E-01 26408   0.897E+00    0.253E+00
DAV:  12    -0.298072669338E+03   -0.22674E-02   -0.41977E-01 31944   0.238E+01    0.256E+00
DAV:  13    -0.298080300516E+03   -0.76312E-02   -0.14849E-01 32624   0.376E+00    0.269E+00
DAV:  14    -0.298061086773E+03    0.19214E-01   -0.10522E-02 32256   0.201E+00    0.213E+00
DAV:  15    -0.298041660961E+03    0.19426E-01   -0.83918E-03 26328   0.370E+00    0.128E+00
DAV:  16    -0.298032747853E+03    0.89131E-02   -0.22569E-02 29216   0.504E+00    0.196E-01
DAV:  17    -0.298033393939E+03   -0.64609E-03   -0.74447E-03 29312   0.168E+00    0.117E-01
DAV:  18    -0.298033714212E+03   -0.32027E-03   -0.26924E-03 21240   0.208E+00    0.193E-01
DAV:  19    -0.298033529305E+03    0.18491E-03   -0.12143E-03 21912   0.133E+00    0.723E-02
DAV:  20    -0.298033630403E+03   -0.10110E-03   -0.72660E-04 24360   0.322E-01    0.103E-01
DAV:  21    -0.298033635688E+03   -0.52843E-05   -0.10512E-04 22448   0.133E-01    0.102E-01
DAV:  22    -0.298033707374E+03   -0.71686E-04   -0.29032E-05 15736   0.239E-01    0.137E-01
DAV:  23    -0.298033775680E+03   -0.68306E-04   -0.11275E-05 12240   0.155E-01    0.161E-01
DAV:  24    -0.298033851530E+03   -0.75851E-04   -0.30541E-05 14616   0.121E-01    0.179E-01
DAV:  25    -0.298033713446E+03    0.13808E-03   -0.26570E-04 16816   0.624E-01    0.920E-02
DAV:  26    -0.298033629186E+03    0.84260E-04   -0.29145E-05 13736   0.164E-01    0.620E-02
DAV:  27    -0.298033562209E+03    0.66977E-04   -0.37890E-05 14104   0.199E-01    0.227E-02
DAV:  28    -0.298033573423E+03   -0.11214E-04   -0.67098E-05 21416   0.226E-01    0.373E-02
DAV:  29    -0.298033584059E+03   -0.10636E-04   -0.27020E-06 10664   0.710E-02    0.472E-02
DAV:  30    -0.298033584708E+03   -0.64916E-06   -0.31203E-06 10448   0.625E-02
   1 F= -.29803358E+03 E0= -.29800773E+03  d E =-.517111E-01

S17, as DFT relaxed it:
Pmm2; a 4.205, b 8.085, c 4.394, α 90.0, β 90.0, γ 90.0
Ca 1b 0.000 0.500 0.962
Ni 2g 0.000 0.838 0.589
Ni 2h 0.500 0.834 0.950
Ni 1c 0.500 0.000 0.467
Sn 2h 0.500 0.678 0.454
Sn 1a 0.000 0.000 0.086
Ca has 18 neighbours at 3.18–4.39 Å; Ni has 10 to 12 neighbours at 2.51–3.42 Å; Sn has 10 neighbours at 2.52–3.39 Å.

The relaxation of S17 on the coarser k-mesh, printed by the script:
step   energy/eV  volume/Å³  force/(eV/Å)  pressure/GPa  cycles
   1  -148.93846    150.915        0.2255        -1.643      17
   2  -148.95741    149.366        0.0274         0.032      18
   3  -148.95804    149.366         0.011         0.001      19

VASP's OSZICAR for S17, on the final 8×8×4 k-mesh:
       N       E                     dE             d eps       ncg     rms          rms(c)
DAV:   1    -0.156529442610E+03   -0.15653E+03   -0.17338E+01 25568   0.197E+02    0.186E+01
DAV:   2    -0.165213948002E+03   -0.86845E+01   -0.55007E+01 21168   0.401E+02    0.546E+01
DAV:   3    -0.155486667457E+03    0.97273E+01   -0.76796E+01 20620   0.266E+02    0.236E+01
DAV:   4    -0.150430348913E+03    0.50563E+01   -0.10125E+01 20490   0.139E+02    0.103E+01
DAV:   5    -0.149983568072E+03    0.44678E+00   -0.32430E+00 24720   0.748E+01    0.999E+00
DAV:   6    -0.149105705468E+03    0.87786E+00   -0.16044E+00 24702   0.596E+01    0.390E+00
DAV:   7    -0.149011485047E+03    0.94220E-01   -0.56870E-01 25648   0.207E+01    0.166E+00
DAV:   8    -0.148987227371E+03    0.24258E-01   -0.14604E-01 23640   0.904E+00    0.845E-01
DAV:   9    -0.148991680773E+03   -0.44534E-02   -0.68681E-02 22952   0.742E+00    0.874E-01
DAV:  10    -0.148989196712E+03    0.24841E-02   -0.36498E-02 24480   0.597E+00    0.163E-01
DAV:  11    -0.148990568367E+03   -0.13717E-02   -0.87398E-03 25264   0.290E+00    0.375E-01
DAV:  12    -0.148990174341E+03    0.39403E-03   -0.73356E-03 19826   0.491E+00    0.231E-01
DAV:  13    -0.148989943961E+03    0.23038E-03   -0.11643E-03 23920   0.107E+00    0.143E-01
DAV:  14    -0.148989761528E+03    0.18243E-03   -0.40703E-04 21274   0.949E-01    0.381E-02
DAV:  15    -0.148989791470E+03   -0.29942E-04   -0.22538E-04 20344   0.507E-01    0.391E-02
DAV:  16    -0.148989776050E+03    0.15420E-04   -0.74277E-05 20344   0.303E-01    0.125E-02
DAV:  17    -0.148989776081E+03   -0.31272E-07   -0.30428E-05 17960   0.114E-01    0.132E-02
DAV:  18    -0.148989777132E+03   -0.10507E-05   -0.24073E-06  9992   0.681E-02
   1 F= -.14898978E+03 E0= -.14897688E+03  d E =-.258013E-01

S21, as DFT relaxed it:
P21/m; a 6.971, b 4.138, c 10.332, α 90.0, β 100.7, γ 90.0
Ca 2e 0.201 0.250 0.781
Ni 2e 0.758 0.250 0.714
Ni 2e 0.542 0.750 0.948
Ni 2e 0.878 0.750 0.850
Ni 2e 0.559 0.750 0.454
Ni 2e 0.764 0.250 0.474
Sn 2e 0.090 0.250 0.399
Sn 2e 0.474 0.250 0.294
Sn 2e 0.790 0.250 0.972
Ca has 18 neighbours at 3.03–4.14 Å; Ni has 10 or 11 neighbours at 2.45–3.39 Å; Sn has 9 to 11 neighbours at 2.48–3.28 Å.

The relaxation of S21 on the coarser k-mesh, printed by the script:
step   energy/eV  volume/Å³  force/(eV/Å)  pressure/GPa  cycles
   1  -297.84599    296.988        0.1826        -1.855      34
   2    -297.885    292.719        0.0197         0.145      22
   3  -297.88612    293.061        0.0189         0.097      21
   4  -297.88636    293.354        0.0193         0.694      18
   5  -297.67474    301.515        0.3651        -3.276      21
   6  -297.88447    293.932        0.0241        -0.677      26
   7  -297.88575    293.559        0.0144        -0.238      18
   8  -297.88624    293.483        0.0077        -0.234      21
   9  -297.88603     292.97        0.0339         0.065      18
  10  -297.88621    293.483        0.0071        -0.219      22
  11  -297.88605    292.949        0.0045        -0.232      22
  12  -297.85946    288.617        0.0457         1.894      20
  13  -297.88584    292.466        0.0026         0.451      18
  14  -297.88594    292.786        0.0036         0.133      20
  15  -297.88596    292.845         0.002         0.076      22

VASP's OSZICAR for S21, on the final 8×5×4 k-mesh:
       N       E                     dE             d eps       ncg     rms          rms(c)
DAV:   1    -0.303197579244E+03   -0.30320E+03   -0.11185E+01 28749   0.163E+02    0.300E+01
DAV:   2    -0.366684629140E+03   -0.63487E+02   -0.22739E+02 24729   0.647E+02    0.757E+01
DAV:   3    -0.326094954645E+03    0.40590E+02   -0.14084E+02 29406   0.303E+02    0.533E+01
DAV:   4    -0.308827798055E+03    0.17267E+02   -0.57435E+01 32325   0.166E+02    0.280E+01
DAV:   5    -0.302713575023E+03    0.61142E+01   -0.13958E+01 33219   0.108E+02    0.193E+01
DAV:   6    -0.300908564265E+03    0.18050E+01   -0.35653E+00 31902   0.532E+01    0.153E+01
DAV:   7    -0.298461071591E+03    0.24475E+01   -0.29774E+00 35409   0.531E+01    0.917E+00
DAV:   8    -0.298200194512E+03    0.26088E+00   -0.13518E+00 35634   0.230E+01    0.633E+00
DAV:   9    -0.298028982551E+03    0.17121E+00   -0.31488E-01 34266   0.131E+01    0.445E+00
DAV:  10    -0.298138969439E+03   -0.10999E+00   -0.19684E-01 26886   0.142E+01    0.551E+00
DAV:  11    -0.297847977046E+03    0.29099E+00   -0.40827E-01 31962   0.328E+01    0.147E+00
DAV:  12    -0.297866680429E+03   -0.18703E-01   -0.32668E-01 35193   0.804E+00    0.622E-01
DAV:  13    -0.297870180182E+03   -0.34998E-02   -0.55473E-02 34437   0.380E+00    0.227E-01
DAV:  14    -0.297871017169E+03   -0.83699E-03   -0.94740E-03 33942   0.185E+00    0.150E-01
DAV:  15    -0.297871208815E+03   -0.19165E-03   -0.36701E-03 33915   0.157E+00    0.129E-01
DAV:  16    -0.297871145264E+03    0.63552E-04   -0.95171E-04 27093   0.119E+00    0.831E-02
DAV:  17    -0.297871089200E+03    0.56064E-04   -0.62887E-04 33924   0.793E-01    0.698E-02
DAV:  18    -0.297871060296E+03    0.28904E-04   -0.22390E-04 27705   0.315E-01    0.507E-02
DAV:  19    -0.297871049749E+03    0.10547E-04   -0.38771E-05 16176   0.236E-01    0.282E-02
DAV:  20    -0.297871055858E+03   -0.61097E-05   -0.73970E-05 25203   0.182E-01    0.140E-02
DAV:  21    -0.297871055661E+03    0.19706E-06   -0.72857E-06 13134   0.635E-02
   1 F= -.29787106E+03 E0= -.29784606E+03  d E =-.499915E-01

S31, as DFT relaxed it:
P21/m; a 7.073, b 4.196, c 9.410, α 90.0, β 90.9, γ 90.0
Ca 2e 0.879 0.750 0.251
Ni 2e 0.308 0.750 0.260
Ni 2e 0.434 0.250 0.946
Ni 2e 0.164 0.250 0.136
Ni 2e 0.440 0.250 0.553
Ni 2e 0.240 0.750 0.532
Sn 2e 0.871 0.750 0.596
Sn 2e 0.478 0.750 0.746
Sn 2e 0.194 0.750 0.995
Ca has 15 neighbours at 2.86–3.31 Å; Ni has 10 or 11 neighbours at 2.41–3.12 Å; Sn has 11 or 14 neighbours at 2.49–3.31 Å.

The relaxation of S31 on the coarser k-mesh, printed by the script:
step   energy/eV  volume/Å³  force/(eV/Å)  pressure/GPa  cycles
   1  -297.55752    282.813        0.1853        -1.802      50
   2  -297.59819    279.375        0.0316         0.024      20
   3  -297.59878    279.349        0.0145        -5.185      27
   4  -297.47991    278.829        0.4384         0.592      23
   5  -297.59682    279.287        0.0669          0.61      22
   6  -297.59871    279.312        0.1277        -8.645      21
   7  -297.57501    278.992        0.2256         0.046      20
   8  -297.59685    279.226        0.0621         0.103      17
   9  -297.59872    279.349        0.0071         0.039      42
  10   -297.5988    279.441        0.0034        -0.374      23
  11  -297.59844    279.322        0.0081        -0.121      20
  12  -297.59847    279.314        0.0069        -0.415      27
  13  -297.53641    278.148        0.3467         0.397      21
  14  -297.59855    279.232        0.0158        -0.078      20

VASP's OSZICAR for S31, on the final 8×5×4 k-mesh:
       N       E                     dE             d eps       ncg     rms          rms(c)
DAV:   1     0.110623832924E+05    0.11062E+05   -0.76466E+04 54220   0.111E+04
DAV:   2     0.503924038643E+04   -0.60231E+04   -0.55114E+04 52745   0.331E+03
DAV:   3     0.137764990949E+04   -0.36616E+04   -0.35131E+04 60725   0.162E+03
DAV:   4     0.733169305174E+02   -0.13043E+04   -0.12449E+04 66620   0.128E+03
DAV:   5    -0.269083387380E+03   -0.34240E+03   -0.31488E+03 68065   0.933E+02
DAV:   6    -0.364542216814E+03   -0.95459E+02   -0.89455E+02 68970   0.506E+02    0.104E+02
DAV:   7    -0.291422011820E+03    0.73120E+02   -0.66497E+02 70680   0.566E+02    0.406E+01
DAV:   8    -0.293262635259E+03   -0.18406E+01   -0.16466E+02 63625   0.376E+02    0.210E+01
DAV:   9    -0.296714179930E+03   -0.34515E+01   -0.46850E+01 68910   0.189E+02    0.170E+01
DAV:  10    -0.297171151870E+03   -0.45697E+00   -0.15705E+01 67325   0.122E+02    0.121E+01
DAV:  11    -0.297387863593E+03   -0.21671E+00   -0.57361E+00 69310   0.589E+01    0.888E+00
DAV:  12    -0.297576511630E+03   -0.18865E+00   -0.26454E+00 70920   0.469E+01    0.621E+00
DAV:  13    -0.297627671081E+03   -0.51159E-01   -0.91776E-01 67850   0.321E+01    0.438E+00
DAV:  14    -0.297599553043E+03    0.28118E-01   -0.45425E-01 67210   0.284E+01    0.194E+00
DAV:  15    -0.297609572027E+03   -0.10019E-01   -0.17258E-01 70620   0.893E+00    0.117E+00
DAV:  16    -0.297608302008E+03    0.12700E-02   -0.40249E-02 70190   0.437E+00    0.721E-01
DAV:  17    -0.297609370859E+03   -0.10689E-02   -0.11950E-02 66720   0.275E+00    0.658E-01
DAV:  18    -0.297609218696E+03    0.15216E-03   -0.45208E-03 67800   0.198E+00    0.502E-01
DAV:  19    -0.297608312710E+03    0.90599E-03   -0.51652E-03 69000   0.247E+00    0.113E-01
DAV:  20    -0.297608500838E+03   -0.18813E-03   -0.19309E-03 68840   0.898E-01    0.975E-02
DAV:  21    -0.297608602648E+03   -0.10181E-03   -0.44463E-04 67810   0.381E-01    0.918E-02
DAV:  22    -0.297608625119E+03   -0.22470E-04   -0.95419E-05 49180   0.160E-01    0.905E-02
DAV:  23    -0.297608655037E+03   -0.29918E-04   -0.20324E-05 27640   0.138E-01    0.833E-02
DAV:  24    -0.297608806158E+03   -0.15112E-03   -0.16786E-03 60160   0.963E-01    0.545E-02
DAV:  25    -0.297608857313E+03   -0.51155E-04   -0.38972E-04 61940   0.331E-01    0.551E-02
DAV:  26    -0.297608867940E+03   -0.10627E-04   -0.67061E-05 49350   0.150E-01    0.547E-02
DAV:  27    -0.297608870851E+03   -0.29110E-05   -0.61191E-06 24510   0.760E-02
   1 F= -.29760887E+03 E0= -.29758423E+03  d E =-.492833E-01  mag=     0.0559

CaSn, as DFT relaxed it:
Cmcm; a 4.766, b 11.471, c 4.378, α 90.0, β 90.0, γ 90.0
Ca 4c 0.000 0.866 0.250
Sn 4c 0.000 0.584 0.250
Ca has 13 neighbours at 3.23–4.19 Å; Sn has 9 neighbours at 2.92–3.45 Å.

The relaxation of CaSn on the coarser k-mesh, printed by the script:
step  energy/eV  volume/Å³  force/(eV/Å)  pressure/GPa  cycles
   1  -75.06479    121.699        0.0595        -0.683      10
   2  -75.06922    119.281        0.0583         0.157      13
   3  -75.07062    119.669         0.017        -0.024      12

VASP's OSZICAR for CaSn, on the final 8×8×6 k-mesh:
       N       E                     dE             d eps       ncg     rms          rms(c)
DAV:   1    -0.751265222294E+02   -0.75127E+02   -0.17223E+00 16776   0.172E+01    0.260E+00
DAV:   2    -0.750828639971E+02    0.43658E-01   -0.12053E-01 17472   0.113E+01    0.956E-01
DAV:   3    -0.750768268425E+02    0.60372E-02   -0.66072E-02 17752   0.378E+00    0.372E-01
DAV:   4    -0.750787394487E+02   -0.19126E-02   -0.96077E-03 16592   0.220E+00    0.156E-01
DAV:   5    -0.750792526039E+02   -0.51316E-03   -0.26217E-03 17416   0.571E-01    0.536E-02
DAV:   6    -0.750792820173E+02   -0.29413E-04   -0.30580E-04 16664   0.151E-01    0.387E-02
DAV:   7    -0.750792335070E+02    0.48510E-04   -0.72270E-05 14536   0.123E-01    0.173E-02
DAV:   8    -0.750792192054E+02    0.14302E-04   -0.43176E-05 16584   0.122E-01    0.804E-03
DAV:   9    -0.750792137911E+02    0.54143E-05   -0.43007E-06 11176   0.260E-02    0.365E-03
DAV:  10    -0.750792145169E+02   -0.72575E-06   -0.30989E-07  8872   0.193E-02
   1 F= -.75079215E+02 E0= -.75074950E+02  d E =-.852821E-02

CaNi3Sn2, as DFT relaxed it:
P-62m; a 9.263, b 9.263, c 4.204, α 90.0, β 90.0, γ 120.0
Ca 2c 0.333 0.667 0.000
Ca 1b 0.000 0.000 0.500
Ni 6k 0.627 0.791 0.500
Ni 3f 0.000 0.708 0.000
Sn 3g 0.000 0.533 0.500
Sn 3f 0.000 0.257 0.000
Ca has 20 neighbours at 3.00–4.20 Å; Ni has 10 or 12 neighbours at 2.49–3.42 Å; Sn has 10 neighbours at 2.49–3.49 Å.

The relaxation of CaNi3Sn2 on the coarser k-mesh, printed by the script:
step   energy/eV  volume/Å³  force/(eV/Å)  pressure/GPa  cycles
   1  -298.83096     315.31        0.1034        -1.321      21
   2  -298.85845    312.267        0.0169        -0.092      16
   3  -298.85603      311.6        0.0196         0.224      18
   4  -298.85765    312.063         0.006        -0.215      22
   5  -298.84629    309.885         0.077         0.571      17
   6  -298.85653    311.598         0.007         0.125      16
   7  -298.85747    311.777        0.0029         0.146      17
   8  -298.85543    312.964         0.027         0.326      15
   9  -298.84748    315.092        0.0297          -0.7      18
  10  -298.85344    313.269         0.012        -0.284      17
  11  -298.85567    312.915        0.0195        -0.264      22
  12  -298.85711    312.685        0.0119         -0.19      19
  13  -298.85776    312.264        0.0122         0.085      18
  14   -298.8577    312.404        0.0025        -0.025      22

VASP's OSZICAR for CaNi3Sn2, on the final 8×4×4 k-mesh:
       N       E                     dE             d eps       ncg     rms          rms(c)
DAV:   1    -0.306356667673E+03   -0.30636E+03   -0.22815E+01 12904   0.163E+02    0.211E+01
DAV:   2    -0.333895576370E+03   -0.27539E+02   -0.66904E+01 10448   0.346E+02    0.876E+01
DAV:   3    -0.301131368344E+03    0.32764E+02   -0.65670E+01 10748   0.195E+02    0.188E+01
DAV:   4    -0.300259233266E+03    0.87214E+00   -0.63208E+00 10968   0.621E+01    0.109E+01
DAV:   5    -0.299235248857E+03    0.10240E+01   -0.20264E+00 12864   0.281E+01    0.634E+00
DAV:   6    -0.298919829354E+03    0.31542E+00   -0.97068E-01 12680   0.169E+01    0.317E+00
DAV:   7    -0.298861480508E+03    0.58349E-01   -0.38293E-01 11448   0.870E+00    0.168E+00
DAV:   8    -0.298854465295E+03    0.70152E-02   -0.20916E-01 12640   0.495E+00    0.537E-01
DAV:   9    -0.298862021489E+03   -0.75562E-02   -0.64638E-02 10616   0.549E+00    0.454E-01
DAV:  10    -0.298861847851E+03    0.17364E-03   -0.16581E-02 12408   0.293E+00    0.918E-02
DAV:  11    -0.298862375793E+03   -0.52794E-03   -0.48048E-03 12944   0.110E+00    0.251E-01
DAV:  12    -0.298862050957E+03    0.32484E-03   -0.17287E-03  9568   0.132E+00    0.963E-02
DAV:  13    -0.298861995426E+03    0.55531E-04   -0.58646E-04 11688   0.745E-01    0.648E-02
DAV:  14    -0.298861973403E+03    0.22023E-04   -0.22169E-04 10104   0.406E-01    0.159E-02
DAV:  15    -0.298861991976E+03   -0.18573E-04   -0.50644E-05  8232   0.141E-01    0.210E-02
DAV:  16    -0.298862003060E+03   -0.11085E-04   -0.23775E-05  6568   0.114E-01    0.999E-03
DAV:  17    -0.298862010235E+03   -0.71745E-05   -0.34776E-06  4624   0.515E-02    0.605E-03
DAV:  18    -0.298862012728E+03   -0.24927E-05   -0.22971E-06  4600   0.355E-02
   1 F= -.29886201E+03 E0= -.29884094E+03  d E =-.421440E-01

CaNiSn2, as DFT relaxed it:
Cmcm; a 4.226, b 11.026, c 7.290, α 90.0, β 90.0, γ 90.0
Ca 4c 0.000 0.062 0.750
Ni 4c 0.500 0.290 0.750
Sn 8f 0.000 0.351 0.546
Ca has 15 neighbours at 3.00–3.89 Å; Ni has 9 neighbours at 2.66–3.29 Å; Sn has 12 neighbours at 2.66–3.51 Å.

The relaxation of CaNiSn2 on the coarser k-mesh, printed by the script:
step   energy/eV  volume/Å³  force/(eV/Å)  pressure/GPa  cycles
   1  -149.33972    171.569        0.0414        -0.431      19
   2    -149.339    168.158        0.0489         0.879      17
   3  -149.34744    169.964        0.0321         0.064      21
   4  -149.34905    169.964        0.0265         0.071      15
   5  -149.34934    170.109        0.0034         -0.09      18
   6  -149.34921    169.829        0.0126         0.087      19

VASP's OSZICAR for CaNiSn2, on the final 9×6×5 k-mesh:
       N       E                     dE             d eps       ncg     rms          rms(c)
DAV:   1    -0.166122584916E+03   -0.16612E+03   -0.62034E+01 20368   0.275E+02    0.300E+01
DAV:   2    -0.185261918409E+03   -0.19139E+02   -0.15883E+02 17376   0.526E+02    0.861E+01
DAV:   3    -0.152086998916E+03    0.33175E+02   -0.63330E+01 16020   0.294E+02    0.167E+01
DAV:   4    -0.151376489480E+03    0.71051E+00   -0.96544E+00 18524   0.831E+01    0.121E+01
DAV:   5    -0.150185470392E+03    0.11910E+01   -0.34087E+00 21184   0.390E+01    0.713E+00
DAV:   6    -0.149879979082E+03    0.30549E+00   -0.50187E-01 21457   0.160E+01    0.569E+00
DAV:   7    -0.149713423922E+03    0.16656E+00   -0.16015E-01 21512   0.841E+00    0.463E+00
DAV:   8    -0.149394923457E+03    0.31850E+00   -0.37472E-01 21464   0.174E+01    0.128E+00
DAV:   9    -0.149421985955E+03   -0.27062E-01   -0.96415E-02 20240   0.341E+00    0.139E+00
DAV:  10    -0.149394778311E+03    0.27208E-01   -0.11188E-01 21512   0.809E+00    0.409E-01
DAV:  11    -0.149395214297E+03   -0.43599E-03   -0.28103E-02 20402   0.199E+00    0.160E-01
DAV:  12    -0.149395429532E+03   -0.21524E-03   -0.34055E-03 20840   0.914E-01    0.141E-01
DAV:  13    -0.149395462414E+03   -0.32881E-04   -0.60463E-04 16810   0.314E-01    0.128E-01
DAV:  14    -0.149395477078E+03   -0.14664E-04   -0.21724E-04 17800   0.322E-01    0.514E-02
DAV:  15    -0.149395537086E+03   -0.60007E-04   -0.58148E-05 14659   0.967E-02    0.553E-02
DAV:  16    -0.149395514179E+03    0.22907E-04   -0.19526E-05  9968   0.144E-01    0.299E-02
DAV:  17    -0.149395502265E+03    0.11913E-04   -0.82890E-05 14920   0.167E-01    0.240E-02
DAV:  18    -0.149395505457E+03   -0.31915E-05   -0.21294E-05 10624   0.730E-02    0.188E-02
DAV:  19    -0.149395507048E+03   -0.15906E-05   -0.53616E-06 10064   0.390E-02
   1 F= -.14939551E+03 E0= -.14938886E+03  d E =-.132971E-01

CaNi2Sn2, as DFT relaxed it:
P21/m; a 4.477, b 4.333, c 10.035, α 90.0, β 93.5, γ 90.0
Ca 2e 0.230 0.750 0.742
Ni 2e 0.273 0.750 0.132
Ni 2e 0.827 0.750 0.500
Sn 2e 0.304 0.750 0.384
Sn 2e 0.246 0.250 0.997
Ca has 16 neighbours at 2.93–3.63 Å; Ni has 9 neighbours at 2.49–3.42 Å; Sn has 9 or 12 neighbours at 2.49–3.47 Å.

The relaxation of CaNi2Sn2 on the coarser k-mesh, printed by the script:
step   energy/eV  volume/Å³  force/(eV/Å)  pressure/GPa  cycles
   1  -174.18719    195.867        0.1575        -0.857      16
   2  -174.19321    194.124        0.0419         0.072      17
   3  -174.20101    194.052        0.0106         0.109      15
   4  -174.20157    194.317        0.0068        -0.025      15
   5  -174.22203    194.317        0.0809         0.051      16
   6  -174.22676    194.266        0.0155         0.013      17

VASP's OSZICAR for CaNi2Sn2, on the final 8×8×4 k-mesh:
       N       E                     dE             d eps       ncg     rms          rms(c)
DAV:   1    -0.178709734358E+03   -0.17871E+03   -0.15867E+01 30600   0.151E+02    0.220E+01
DAV:   2    -0.217975447976E+03   -0.39266E+02   -0.13922E+02 23276   0.516E+02    0.678E+01
DAV:   3    -0.185610607741E+03    0.32365E+02   -0.93689E+01 24497   0.283E+02    0.270E+01
DAV:   4    -0.176280426591E+03    0.93302E+01   -0.15758E+01 27623   0.137E+02    0.142E+01
DAV:   5    -0.174148603749E+03    0.21318E+01   -0.87309E+00 31296   0.786E+01    0.186E+00
DAV:   6    -0.174344406084E+03   -0.19580E+00   -0.89084E-01 28536   0.256E+01    0.328E+00
DAV:   7    -0.174314621011E+03    0.29785E-01   -0.16442E-01 30104   0.732E+00    0.275E+00
DAV:   8    -0.174327743846E+03   -0.13123E-01   -0.28571E-02 29760   0.274E+00    0.291E+00
DAV:   9    -0.174331206992E+03   -0.34631E-02   -0.52791E-03 31632   0.927E-01    0.300E+00
DAV:  10    -0.174261618736E+03    0.69588E-01   -0.13179E-01 29655   0.799E+00    0.345E+00
DAV:  11    -0.174262166890E+03   -0.54815E-03   -0.11527E-01 31336   0.638E+00    0.492E+00
DAV:  12    -0.174253802754E+03    0.83641E-02   -0.17026E-01 29702   0.115E+01    0.261E+00
DAV:  13    -0.174245955936E+03    0.78468E-02   -0.90938E-02 31496   0.696E+00    0.361E+00
DAV:  14    -0.174239606881E+03    0.63491E-02   -0.22761E-02 30761   0.283E+00    0.118E+00
DAV:  15    -0.174238889224E+03    0.71766E-03   -0.79275E-03 31520   0.167E+00    0.186E-01
DAV:  16    -0.174238743245E+03    0.14598E-03   -0.19890E-03 31140   0.111E+00    0.161E-01
DAV:  17    -0.174238783935E+03   -0.40690E-04   -0.32250E-04 28693   0.503E-01    0.113E-01
DAV:  18    -0.174238791201E+03   -0.72658E-05   -0.38193E-04 28044   0.500E-01    0.133E-01
DAV:  19    -0.174238777874E+03    0.13327E-04   -0.11086E-04 22265   0.314E-01    0.675E-02
DAV:  20    -0.174238771521E+03    0.63526E-05   -0.31150E-05 21242   0.115E-01    0.409E-02
DAV:  21    -0.174238739237E+03    0.32284E-04   -0.12585E-05 13527   0.130E-01    0.202E-02
DAV:  22    -0.174238724865E+03    0.14373E-04   -0.17744E-05 16324   0.686E-02    0.325E-02
DAV:  23    -0.174238724244E+03    0.62076E-06   -0.10678E-05 15791   0.899E-02
   1 F= -.17423872E+03 E0= -.17422675E+03  d E =-.239513E-01

Ca2Ni3Sn5, as DFT relaxed it:
Cmc21; a 4.325, b 25.938, c 7.126, α 90.0, β 90.0, γ 90.0
Ca 4a 0.500 0.975 0.253
Ca 4a 0.500 0.672 0.235
Ni 4a 0.000 0.778 0.227
Ni 4a 0.000 0.607 0.011
Ni 4a 0.500 0.551 0.468
Sn 4a 0.500 0.906 0.874
Sn 4a 0.500 0.788 0.017
Sn 4a 0.500 0.620 0.755
Sn 4a 0.500 0.796 0.438
Sn 4a 0.000 0.952 0.588
Ca has 15 neighbours at 2.81–3.79 Å; Ni has 9 neighbours at 2.52–3.50 Å; Sn has 7 to 12 neighbours at 2.52–3.68 Å.

The relaxation of Ca2Ni3Sn5 on the coarser k-mesh, printed by the script:
step   energy/eV  volume/Å³  force/(eV/Å)  pressure/GPa  cycles
   1   -372.7118    405.366        0.1518         -1.27      17
   2  -372.72955    397.311        0.1635         0.326      20
   3  -372.74996    399.128        0.0503         0.114      18
   4  -372.75438    399.444        0.0152        -0.345      30
   5  -372.75244    398.004        0.0231         0.241      18
   6   -372.7537    398.542        0.0401         0.653      15
   7  -372.69972     404.07         0.164         -0.08      24
   8  -372.75218    399.881        0.0191        -0.113      17
   9  -372.75365    399.348        0.0118         0.105      19
  10  -372.75386    399.281         0.008         -0.16      18
  11   -372.7544    399.444         0.009         -0.07      16
  12  -372.71228    391.507         0.012         1.679      20
  13  -372.75405    399.345        0.0025         0.009      18
  14  -372.73546    399.345        0.0904        -0.052      20
  15  -372.69377    391.411        0.0837         1.667      20
  16  -372.74047    399.339        0.0092         0.003      18
  17  -372.74067    399.707        0.0037         0.027      17
  18  -372.71938    405.216         0.068        -1.104      18
  19  -372.74031    400.216        0.0054        -0.165      16
  20  -372.74055    400.022        0.0055        -0.228      19
  21  -372.68744    391.102        0.0891         1.507      24
  22  -372.74044    399.295        0.0077         0.051      18
  23  -372.74051    399.634        0.0046         0.218      17
  24  -372.72133    405.052        0.0328        -1.039      18
  25  -372.73935    400.916        0.0052        -0.318      17
  26  -372.74029    400.356        0.0026         -0.16      19
  27  -372.74054    400.028        0.0042        -0.423      17
  28  -372.74869    399.707        0.0924        -0.367      19
  29  -372.70918    391.765        0.1052         1.287      25
  30  -372.75409     399.49        0.0101        -0.007      17
  31   -372.7525    400.813        0.0236         -0.27      22
  32   -372.7521    400.955        0.0038        -0.257      20
  33  -372.73438    400.955        0.0894        -0.261      16
  34  -372.70881    392.988        0.0837         1.281      19
  35  -372.74062    399.672        0.0086        -0.002      18

VASP's OSZICAR for Ca2Ni3Sn5, on the final 8×5×3 k-mesh:
       N       E                     dE             d eps       ncg     rms          rms(c)
DAV:   1    -0.378388828876E+03   -0.37839E+03   -0.20578E+01 24930   0.149E+02    0.301E+01
DAV:   2    -0.444894402407E+03   -0.66506E+02   -0.44396E+02 21585   0.471E+02    0.913E+01
DAV:   3    -0.408038587845E+03    0.36856E+02   -0.46360E+02 24390   0.208E+02    0.459E+01
DAV:   4    -0.382714596751E+03    0.25324E+02   -0.69824E+01 24060   0.174E+02    0.276E+01
DAV:   5    -0.377382013235E+03    0.53326E+01   -0.10926E+01 26715   0.763E+01    0.192E+01
DAV:   6    -0.373272954348E+03    0.41091E+01   -0.72761E+00 25335   0.625E+01    0.851E+00
DAV:   7    -0.373032822277E+03    0.24013E+00   -0.15514E+00 28080   0.172E+01    0.529E+00
DAV:   8    -0.372983261864E+03    0.49560E-01   -0.16322E-01 26100   0.576E+00    0.476E+00
DAV:   9    -0.372744066118E+03    0.23920E+00   -0.57775E-01 27975   0.182E+01    0.913E-01
DAV:  10    -0.372763589473E+03   -0.19523E-01   -0.19502E-01 28080   0.586E+00    0.852E-01
DAV:  11    -0.372759432553E+03    0.41569E-02   -0.35850E-02 27075   0.536E+00    0.325E-01
DAV:  12    -0.372759235022E+03    0.19753E-03   -0.78434E-03 25530   0.164E+00    0.151E-01
DAV:  13    -0.372759467098E+03   -0.23208E-03   -0.15830E-03 26625   0.806E-01    0.211E-01
DAV:  14    -0.372758969940E+03    0.49716E-03   -0.11506E-03 20520   0.895E-01    0.630E-02
DAV:  15    -0.372758945795E+03    0.24146E-04   -0.29233E-04 19680   0.287E-01    0.255E-02
DAV:  16    -0.372758968111E+03   -0.22317E-04   -0.38579E-05 14520   0.962E-02    0.169E-02
DAV:  17    -0.372758979696E+03   -0.11585E-04   -0.23669E-05 14700   0.838E-02    0.885E-03
DAV:  18    -0.372758983692E+03   -0.39964E-05   -0.37793E-06 11100   0.626E-02
   1 F= -.37275898E+03 E0= -.37274061E+03  d E =-.367448E-01

CaNi6Sn6, as DFT relaxed it:
Immm; a 5.356, b 8.581, c 9.247, α 90.0, β 90.0, γ 90.0
Ca 2a 0.000 0.000 0.000
Ni 8k 0.250 0.250 0.250
Ni 4h 0.000 0.249 0.500
Sn 4i 0.000 0.000 0.664
Sn 4g 0.500 0.836 0.500
Sn 4j 0.500 0.000 0.169
Ca has 8 neighbours at 2.88–3.10 Å; Ni has 12 neighbours at 2.63–3.43 Å; Sn has 8 to 11 neighbours at 2.63–3.13 Å.

The relaxation of CaNi6Sn6 on the coarser k-mesh, printed by the script:
step   energy/eV  volume/Å³  force/(eV/Å)  pressure/GPa  cycles
   1  -235.24662    215.334        0.0341        -1.388      16
   2  -235.26554    212.557        0.0045        -0.038      16
   3  -235.26543    212.506        0.0011        -0.009      17

VASP's OSZICAR for CaNi6Sn6, on the final 7×5×5 k-mesh:
       N       E                     dE             d eps       ncg     rms          rms(c)
DAV:   1    -0.236377129303E+03   -0.23638E+03   -0.73921E+00 24936   0.562E+01    0.988E+00
DAV:   2    -0.239075065793E+03   -0.26979E+01   -0.26726E+01 22376   0.153E+02    0.212E+01
DAV:   3    -0.235555957436E+03    0.35191E+01   -0.14434E+01 21120   0.116E+02    0.918E+00
DAV:   4    -0.235234652623E+03    0.32130E+00   -0.34374E+00 23120   0.583E+01    0.202E+00
DAV:   5    -0.235265359062E+03   -0.30706E-01   -0.51732E-01 24672   0.129E+01    0.117E+00
DAV:   6    -0.235273018550E+03   -0.76595E-02   -0.94235E-02 24080   0.501E+00    0.636E-01
DAV:   7    -0.235274094582E+03   -0.10760E-02   -0.19580E-02 24368   0.285E+00    0.221E-01
DAV:   8    -0.235274201965E+03   -0.10738E-03   -0.57033E-03 21800   0.242E+00    0.802E-02
DAV:   9    -0.235274360027E+03   -0.15806E-03   -0.15966E-03 24496   0.810E-01    0.912E-02
DAV:  10    -0.235274432142E+03   -0.72114E-04   -0.30308E-04 23776   0.384E-01    0.553E-02
DAV:  11    -0.235274436680E+03   -0.45383E-05   -0.91729E-05 21376   0.189E-01    0.354E-02
DAV:  12    -0.235274415246E+03    0.21434E-04   -0.25264E-05 14400   0.181E-01    0.143E-02
DAV:  13    -0.235274406298E+03    0.89480E-05   -0.80751E-06  9600   0.759E-02    0.737E-03
DAV:  14    -0.235274399275E+03    0.70223E-05   -0.35083E-06  8880   0.619E-02    0.313E-03
DAV:  15    -0.235274396834E+03    0.24415E-05   -0.31529E-06  8872   0.410E-02
   1 F= -.23527440E+03 E0= -.23525598E+03  d E =-.368353E-01

NiSn, as DFT relaxed it:
Pbam; a 5.133, b 24.758, c 4.080, α 90.0, β 90.0, γ 90.0
Ni 4g 0.726 0.395 0.000
Ni 4h 0.228 0.254 0.500
Ni 4h 0.993 0.643 0.500
Ni 2c 0.000 0.500 0.000
Ni 2a 0.000 0.000 0.000
Sn 4h 0.258 0.039 0.500
Sn 4g 0.271 0.910 0.000
Sn 4h 0.991 0.840 0.500
Sn 4g 0.962 0.289 0.000
Ni has 8 to 10 neighbours at 2.52–2.89 Å; Sn has 8 or 10 neighbours at 2.52–3.29 Å.

The relaxation of NiSn on the coarser k-mesh, printed by the script:
step   energy/eV  volume/Å³  force/(eV/Å)  pressure/GPa  cycles
   1  -593.83784    524.069        0.0769         2.786      73
   2  -593.83829    524.069        0.0769        -1.501      20
   3  -593.88623    518.281        0.0186        -0.199      21
   4  -593.88341     517.07        0.0128         0.424      21
   5  -593.88268    517.966        0.0205         0.185      23
   6   -593.8807    520.809        0.0277        -0.683      18
   7  -593.88584    518.945        0.0148        -0.651      24
   8  -593.88609    518.334        0.0175         0.248      21
   9  -593.88605    518.493        0.0066         0.094      39

VASP's OSZICAR for NiSn, on the final 8×7×2 k-mesh:
       N       E                     dE             d eps       ncg     rms          rms(c)
DAV:   1    -0.606922846951E+03   -0.60692E+03   -0.24527E+01 43830   0.268E+02    0.358E+01
DAV:   2    -0.737494530157E+03   -0.13057E+03   -0.31447E+02 33970   0.621E+02    0.120E+02
DAV:   3    -0.633009196202E+03    0.10449E+03   -0.24092E+02 40900   0.273E+02    0.536E+01
DAV:   4    -0.604167649001E+03    0.28842E+02   -0.43582E+01 40100   0.184E+02    0.285E+01
DAV:   5    -0.599679629606E+03    0.44880E+01   -0.13826E+01 43320   0.804E+01    0.212E+01
DAV:   6    -0.596708744127E+03    0.29709E+01   -0.47073E+00 42190   0.489E+01    0.159E+01
DAV:   7    -0.594025638227E+03    0.26831E+01   -0.44565E+00 45510   0.576E+01    0.551E+00
DAV:   8    -0.594066230548E+03   -0.40592E-01   -0.25564E+00 43290   0.219E+01    0.269E+00
DAV:   9    -0.594108241901E+03   -0.42011E-01   -0.39598E-01 36410   0.130E+01    0.281E+00
DAV:  10    -0.594118605362E+03   -0.10363E-01   -0.12819E-01 39970   0.933E+00    0.267E+00
DAV:  11    -0.594070775886E+03    0.47829E-01   -0.33461E-01 44720   0.162E+01    0.165E+00
DAV:  12    -0.594068516795E+03    0.22591E-02   -0.18057E-01 43460   0.127E+01    0.979E-01
DAV:  13    -0.594057842313E+03    0.10674E-01   -0.38893E-02 37940   0.755E+00    0.383E-01
DAV:  14    -0.594058866648E+03   -0.10243E-02   -0.20785E-02 45270   0.208E+00    0.320E-01
DAV:  15    -0.594058434537E+03    0.43211E-03   -0.31913E-03 43780   0.124E+00    0.172E-01
DAV:  16    -0.594058507639E+03   -0.73102E-04   -0.22427E-03 43660   0.119E+00    0.251E-01
DAV:  17    -0.594058021652E+03    0.48599E-03   -0.96324E-04 33950   0.108E+00    0.731E-02
DAV:  18    -0.594057996793E+03    0.24859E-04   -0.50295E-04 43500   0.363E-01    0.194E-02
DAV:  19    -0.594057990082E+03    0.67114E-05   -0.92013E-05 23790   0.219E-01
   1 F= -.59405799E+03 E0= -.59402835E+03  d E =-.592837E-01

Ni3Sn, as DFT relaxed it:
Pm-3m; a 3.676, b 3.676, c 3.676, α 90.0, β 90.0, γ 90.0
Ni 3c 0.000 0.500 0.500
Sn 1a 0.000 0.000 0.000
Ni has 12 neighbours at 2.60 Å; Sn has 12 neighbours at 2.60 Å.

The relaxation of Ni3Sn on the coarser k-mesh, printed by the script:
step  energy/eV  volume/Å³  force/(eV/Å)  pressure/GPa  cycles
   1  -62.02121     50.229             0        -2.076      26
   2  -62.02456     49.674             0         0.209      16

VASP's OSZICAR for Ni3Sn, on the final 9×9×9 k-mesh:
       N       E                     dE             d eps       ncg     rms          rms(c)
DAV:   1     0.875893413405E+03    0.87589E+03   -0.39383E+04 10880   0.835E+03
DAV:   2    -0.172584209483E+02   -0.89315E+03   -0.85546E+03 12960   0.158E+03
DAV:   3    -0.842310910170E+02   -0.66973E+02   -0.66633E+02 12320   0.414E+02
DAV:   4    -0.868987611574E+02   -0.26677E+01   -0.26657E+01 11104   0.542E+01
DAV:   5    -0.870781643587E+02   -0.17940E+00   -0.17940E+00 10144   0.139E+01
DAV:   6    -0.870935879999E+02   -0.15424E-01   -0.15424E-01 10912   0.429E+00    0.367E+01
DAV:   7    -0.619120837956E+02    0.25182E+02   -0.47626E+01  9536   0.340E+02    0.110E+01
DAV:   8    -0.620642456536E+02   -0.15216E+00   -0.34195E+00 13296   0.782E+01    0.769E+00
DAV:   9    -0.619961557318E+02    0.68090E-01   -0.21666E-01 11536   0.130E+01    0.274E+00
DAV:  10    -0.620183115685E+02   -0.22156E-01   -0.89419E-02 12720   0.928E+00    0.101E+00
DAV:  11    -0.620333832355E+02   -0.15072E-01   -0.17144E-02 11856   0.540E+00    0.474E-01
DAV:  12    -0.620353342282E+02   -0.19510E-02   -0.11354E-03 11920   0.565E-01    0.283E-01
DAV:  13    -0.620351572450E+02    0.17698E-03   -0.15364E-03 10704   0.117E+00    0.127E-01
DAV:  14    -0.620348225573E+02    0.33469E-03   -0.24557E-04 12064   0.389E-01    0.546E-02
DAV:  15    -0.620347979487E+02    0.24609E-04   -0.47512E-05 12032   0.273E-01    0.288E-02
DAV:  16    -0.620347711857E+02    0.26763E-04   -0.24075E-05 10528   0.224E-01    0.146E-02
DAV:  17    -0.620347707554E+02    0.43034E-06   -0.67908E-06  7888   0.110E-01
   1 F= -.62034771E+02 E0= -.62029622E+02  d E =-.102972E-01  mag=     0.1209
